# Powder patterns and thermal motion: PoGeO3, polymorph S4

DFT here is VASP in r²SCAN+rVV10.

The nominal charges in PoGeO3 are Po +2, Ge +4 and O -2.

Conventional cell of polymorph S4 at 300 K, from DFT's static cell and PET-MAD's expansion by zero-point and thermal motion together
| Space group | a (Å) | b | c | α (°) | β | γ |
| --- | --- | --- | --- | --- | --- | --- |
| P1 | 4.896 | 9.190 | 11.528 | 85.9 | 84.6 | 79.1 |

Its highest X-ray peaks from 2θ = 3.1° to 70°, simulated for a wavelength of 1.5406 Å and lines 0.12° wide, each given by the reflection that adds the most at its top
| h k l | d (Å) | 2θ (°) | Peak's height (highest = 100) |
| --- | --- | --- | --- |
| 0 1 0 | 9.010 | 9.81 | 90 |
| 0 0 3 | 3.820 | 23.27 | 47 |
| −1 1 1 | 3.677 | 24.18 | 100 |
| 0 2 −2 | 3.451 | 25.80 | 64 |
| 1 2 2 | 3.228 | 27.61 | 82 |
| 2 1 0 | 2.429 | 36.98 | 56 |

Mean square displacements in S4 at 300 K, in PET-MAD (Å²)
| O | Ge | Po |
| --- | --- | --- |
| 0.0170 | 0.0090 | 0.0133 |

Limits and warnings
Texture, absorption, anomalous scattering and diffuse scattering are left out.
The peaks' angles have no error bar, since PET-MAD's relaxed structure is too far from DFT's for their lines to be compared.
For these phonons DFT's structure of S4 was relaxed afresh in PET-MAD, which changed it by −0.7% in volume and up to 0.30 Å in an atom's place. Only the thermal motion and expansion come from the result, which can differ from the search's structure too.
With the force constants interpolated between the supercell's own wave vectors, S4 has imaginary modes down to 0.22i THz, which are left out of any sum that meets them. At q = (−1/30, −1/15, 4/15) in the conventional cell's reciprocal axes, interpolation gives 0.22i THz, and a supercell that holds that wave vector gives 0.39 THz. So that mode is an artefact of the interpolation.
No separate long-range electric term is added to the phonons, so the splitting of longitudinal from transverse optical modes is missing at Γ and rough near it.
No neutron scattering length is tabulated for Po in pymatgen, so there is no neutron pattern.

Potential
The potential here is PET-MAD (pet-mad-s v1.6.0), an open one that learned r²SCAN and covers these elements. It has no spin–orbit coupling, and no bar covers that. Po is given a mass of 208.98, and the heat and damage of radioactive decay are left out.
